# A search for the first reaction for S53: NiH2BrN

Its self-consistent runs, the preliminary ones and those for corrections included. Energies and band edges depend on the cutoff and k-points, and different programs and functionals share no zero
| Program | Functional | Cutoff (eV) | Cell | Å³/atom | k-points | Energy (eV) | Pressure (GPa) | Largest force (eV/Å) |
| --- | --- | --- | --- | --- | --- | --- | --- | --- |
| VASP | r2scan+rvv10 (spin) | 500 | N4 | 22.291 | 15 | −36.05273 |  | 0.8849 |
| VASP | r2scan+rvv10 | 600 | N4 | 20.298 | 9 | −36.10098 | 0.019 | 0.0264 |
| VASP | r2scan+rvv10 | 600 | N4 | 20.020 | 9 | −36.10134 | 0.048 | 0.0305 |
| VASP | r2scan+rvv10 | 600 | N4 | 20.020 | 39 | −36.10165 | −0.016 | 0.0299 |
| VASP | r2scan+rvv10 (spin) | 500 | Ni1Br2 | 25.353 | 10 | −40.55010 |  | 0.0350 |
| VASP | r2scan+rvv10 (spin) | 600 | Ni1Br2 | 23.473 | 8 | −40.60236 | 0.033 | 0.0010 |
| VASP | r2scan+rvv10 (spin) | 600 | Ni1Br2 | 23.467 | 8 | −40.60229 | 0.014 | 0.0005 |
| VASP | r2scan+rvv10 | 500 | Ni1Br2 | 23.467 | 10 | −39.26828 |  | 0.2086 |
| VASP | r2scan+rvv10 (spin) | 500 | Ni1Br2 | 23.467 | 10 | −40.57282 |  | 0.0015 |
| VASP | r2scan+rvv10 (spin) | 500 | Ni2Br4 | 23.467 | 13 | −81.10075 |  | 0.0210 |
| VASP | r2scan+rvv10 (spin) | 500 | Ni2Br4 | 23.467 | 8 | −81.15532 |  | 0.0036 |
| VASP | r2scan+rvv10 (spin) | 500 | Ni1Br2 | 23.467 | 16 | −40.57291 |  | 0.0016 |
| VASP | r2scan+rvv10 (spin) | 500 | Ni2Br4 | 23.467 | 21 | −81.11106 |  | 0.0244 |
| VASP | r2scan+rvv10 (spin) | 500 | Ni1Br2 | 23.467 | 20 | −40.57288 |  | 0.0020 |
| VASP | r2scan+rvv10 (spin) | 600 | Ni2Br4 | 23.467 | 20 | −81.21481 | −0.038 | 0.0112 |
| VASP | r2scan+rvv10 (spin) | 500 | Ni1H6Br2N2 | 12.586 | 12 | −82.96161 |  | 0.0846 |
| VASP | r2scan+rvv10 (spin) | 600 | Ni1H6Br2N2 | 11.617 | 11 | −83.07777 | 0.025 | 0.0201 |
| VASP | r2scan+rvv10 | 500 | Ni1H6Br2N2 | 11.617 | 12 | −81.88574 |  | 0.7972 |
| VASP | r2scan+rvv10 (spin) | 500 | Ni1H6Br2N2 | 11.617 | 12 | −83.01580 |  | 0.0378 |
| VASP | r2scan+rvv10 (spin) | 500 | Ni2H12Br4N4 | 11.617 | 6 | −166.00905 |  | 0.0379 |
| VASP | r2scan+rvv10 (spin) | 500 | Ni2H12Br4N4 | 11.617 | 9 | −166.04426 |  | 0.0407 |
| VASP | r2scan+rvv10 (spin) | 500 | Ni1H6Br2N2 | 11.617 | 14 | −83.01471 |  | 0.0379 |
| VASP | r2scan+rvv10 (spin) | 600 | Ni2H12Br4N4 | 11.634 | 8 | −166.17239 | −0.006 | 0.0278 |
| VASP | r2scan+rvv10 (spin) | 600 | Ni1H6Br2N2 | 11.617 | 53 | −83.08082 | −0.097 | 0.0193 |
| VASP | r2scan+rvv10 (spin) | 600 | Ni2H12Br4N4 | 11.634 | 30 | −166.17573 | −0.202 | 0.0246 |
| VASP | r2scan+rvv10 | 600 | C1O2 | 650.000 | 1 | −25.19197 | −0.000 | 0.0070 |
| VASP | r2scan+rvv10 | 600 | C1O2 | 650.000 | 1 | −25.19196 | −0.000 | 0.0071 |
| VASP | r2scan+rvv10 (spin) | 500 | C4O8 | 17.268 | 4 | −101.83379 |  | 0.3835 |
| VASP | r2scan+rvv10 | 600 | C4O8 | 13.412 | 4 | −102.13509 | −0.075 | 0.0238 |
| VASP | r2scan+rvv10 | 600 | C4O8 | 13.446 | 4 | −102.13466 | −0.008 | 0.0006 |
| VASP | r2scan+rvv10 | 600 | C4O8 | 13.446 | 15 | −102.13500 | −0.185 | 0.0004 |
| VASP | r2scan+rvv10 (spin) | 500 | C4O8 | 14.733 | 6 | −102.00402 |  | 0.3249 |
| VASP | r2scan+rvv10 | 600 | C4O8 | 13.441 | 4 | −102.13432 | −0.038 | 0.0099 |
| VASP | r2scan+rvv10 | 600 | C4O8 | 13.441 | 15 | −102.13514 | −0.208 | 0.0097 |
| VASP | r2scan+rvv10 (spin) | 500 | C2O4 | 14.759 | 18 | −50.96311 |  | 0.3321 |
| VASP | r2scan+rvv10 | 600 | C2O4 | 13.429 | 15 | −51.01568 | −0.078 | 0.0307 |
| VASP | r2scan+rvv10 | 600 | C2O4 | 13.429 | 60 | −51.01582 | −0.232 | 0.0301 |
| VASP | r2scan+rvv10 (spin) | 500 | Ni2C2O6 | 8.880 | 13 | −93.55573 |  | 0.2453 |
| VASP | r2scan+rvv10 (spin) | 600 | Ni2C2O6 | 8.809 | 10 | −93.63544 | 0.003 | 0.0078 |
| VASP | r2scan+rvv10 | 500 | Ni2C2O6 | 8.809 | 13 | −90.30307 |  | 0.4320 |
| VASP | r2scan+rvv10 (spin) | 500 | Ni2C2O6 | 8.809 | 13 | −93.55887 |  | 0.0189 |
| VASP | r2scan+rvv10 (spin) | 500 | Ni2C2O6 | 8.809 | 13 | −93.57670 |  | 0.0438 |
| VASP | r2scan+rvv10 (spin) | 500 | Ni4C4O12 | 8.809 | 16 | −187.11693 |  | 0.0615 |
| VASP | r2scan+rvv10 (spin) | 600 | Ni2C2O6 | 8.809 | 32 | −93.65294 | 0.075 | 0.0189 |
| VASP | r2scan+rvv10 (spin) | 500 | Ni1Br2 | 25.152 | 12 | −40.55030 |  | 0.0146 |
| VASP | r2scan+rvv10 (spin) | 600 | Ni1Br2 | 23.407 | 12 | −40.59952 | 0.015 | 0.0000 |
| VASP | r2scan+rvv10 | 500 | Ni1Br2 | 23.407 | 12 | −39.35228 |  | 0.3111 |
| VASP | r2scan+rvv10 (spin) | 500 | Ni1Br2 | 23.407 | 12 | −40.56935 |  | 0.0001 |
| VASP | r2scan+rvv10 (spin) | 500 | Ni2Br4 | 23.407 | 13 | −81.10268 |  | 0.0183 |
| VASP | r2scan+rvv10 (spin) | 500 | Ni1Br2 | 23.407 | 14 | −40.57151 |  | 0.0003 |
| VASP | r2scan+rvv10 (spin) | 500 | Ni2Br4 | 23.407 | 7 | −81.15143 |  | 0.0016 |
| VASP | r2scan+rvv10 (spin) | 500 | Ni2Br4 | 23.407 | 16 | −81.10602 |  | 0.0207 |
| VASP | r2scan+rvv10 (spin) | 600 | Ni2Br4 | 23.407 | 25 | −81.21319 | −0.022 | 0.0086 |
| VASP | r2scan+rvv10 (spin) | 500 | Ni1O1 | 9.161 | 16 | −20.39771 |  | 0.0000 |
| VASP | r2scan+rvv10 (spin) | 600 | Ni1O1 | 9.091 | 16 | −20.42537 | 0.367 | 0.0000 |
| VASP | r2scan+rvv10 (spin) | 600 | Ni1O1 | 9.091 | 104 | −20.42625 | 0.345 | 0.0000 |
| VASP | r2scan+rvv10 | 500 | Ni1O1 | 9.091 | 22 | −19.47187 |  | 0.0000 |
| VASP | r2scan+rvv10 (spin) | 500 | Ni1O1 | 9.091 | 22 | −20.39890 |  | 0.0000 |
| VASP | r2scan+rvv10 (spin) | 500 | Ni2O2 | 9.091 | 32 | −40.75037 |  | 0.0000 |
| VASP | r2scan+rvv10 (spin) | 500 | Ni2O2 | 9.091 | 35 | −41.13423 |  | 0.0000 |
| VASP | r2scan+rvv10 (spin) | 500 | Ni1O1 | 9.091 | 29 | −20.39901 |  | 0.0000 |
| VASP | r2scan+rvv10 (spin) | 500 | Ni4O4 | 9.091 | 21 | −81.77595 |  | 0.0000 |
| VASP | r2scan+rvv10 (spin) | 500 | Ni4O4 | 9.091 | 24 | −81.82635 |  | 0.0528 |
| VASP | r2scan+rvv10 (spin) | 600 | Ni2O2 | 8.925 | 16 | −41.18899 | 0.460 | 0.0000 |
| VASP | r2scan+rvv10 (spin) | 500 | Ni2C2N4 | 9.858 | 14 | −80.03842 |  | 0.0655 |
| VASP | r2scan+rvv10 (spin) | 600 | Ni2C2N4 | 9.832 | 14 | −80.12673 | 0.104 | 0.0029 |
| VASP | r2scan+rvv10 (spin) | 600 | Ni2C2N4 | 9.832 | 42 | −80.13332 | −0.030 | 0.0030 |
| VASP | r2scan+rvv10 | 500 | Ni2C2N4 | 9.832 | 16 | −78.65163 |  | 1.2357 |
| VASP | r2scan+rvv10 (spin) | 500 | Ni2C2N4 | 9.832 | 16 | −80.04458 |  | 0.0329 |
| VASP | r2scan+rvv10 (spin) | 500 | Ni2C2N4 | 9.832 | 16 | −80.35044 |  | 0.2681 |
| VASP | r2scan+rvv10 (spin) | 500 | Ni4C4N8 | 9.832 | 22 | −160.05873 |  | 0.0298 |
| VASP | r2scan+rvv10 (spin) | 500 | Ni2C2N4 | 9.832 | 18 | −80.04527 |  | 0.0316 |
| VASP | r2scan+rvv10 (spin) | 500 | Ni4C4N8 | 9.832 | 22 | −160.61034 |  | 0.2497 |
| VASP | r2scan+rvv10 (spin) | 600 | Ni2C2N4 | 9.686 | 10 | −80.44241 | −0.141 | 0.0003 |
| VASP | r2scan+rvv10 (spin) | 600 | Ni2C2N4 | 9.686 | 42 | −80.44906 | −0.151 | 0.0086 |
| VASP | r2scan+rvv10 (spin) | 500 | Ni1Br2 | 26.521 | 21 | −40.52518 |  | 0.0137 |
| VASP | r2scan+rvv10 (spin) | 600 | Ni1Br2 | 23.569 | 18 | −40.59918 | −0.061 | 0.0003 |
| VASP | r2scan+rvv10 (spin) | 600 | Ni1Br2 | 23.463 | 18 | −40.59903 | 0.004 | 0.0001 |
| VASP | r2scan+rvv10 | 500 | Ni1Br2 | 23.463 | 21 | −39.32869 |  | 0.2966 |
| VASP | r2scan+rvv10 (spin) | 500 | Ni1Br2 | 23.463 | 21 | −40.57114 |  | 0.0008 |
| VASP | r2scan+rvv10 (spin) | 500 | Ni2Br4 | 23.463 | 19 | −81.10440 |  | 0.0180 |
| VASP | r2scan+rvv10 (spin) | 500 | Ni1Br2 | 23.463 | 25 | −40.57196 |  | 0.0004 |
| VASP | r2scan+rvv10 (spin) | 500 | Ni2Br4 | 23.463 | 12 | −81.15074 |  | 0.0031 |
| VASP | r2scan+rvv10 (spin) | 500 | Ni2Br4 | 23.463 | 20 | −81.10540 |  | 0.0206 |
| VASP | r2scan+rvv10 (spin) | 500 | Ni1Br2 | 23.463 | 26 | −40.57124 |  | 0.0005 |
| VASP | r2scan+rvv10 (spin) | 600 | Ni2Br4 | 23.273 | 9 | −81.21220 | −0.005 | 0.0020 |
| VASP | r2scan+rvv10 (spin) | 600 | Ni2Br4 | 23.273 | 50 | −81.21321 | 0.052 | 0.0008 |
| VASP | r2scan+rvv10 (spin) | 500 | Ni1Br2 | 26.521 | 53 | −40.52609 |  | 0.0137 |
| VASP | r2scan+rvv10 (spin) | 500 | Ni2Br4 | 26.521 | 34 | −81.00980 |  | 0.0272 |
| VASP | r2scan+rvv10 (spin) | 500 | Ni1Br2 | 26.521 | 60 | −40.52617 |  | 0.0138 |
| VASP | r2scan+rvv10 (spin) | 500 | Ni6N2 | 9.614 | 12 | −91.99659 |  | 0.0192 |
| VASP | r2scan+rvv10 | 600 | Ni6N2 | 9.503 | 15 | −92.21552 | 0.015 | 0.0067 |
| VASP | r2scan+rvv10 (spin) | 500 | Ni6N2 | 9.503 | 40 | −92.00866 |  | 0.0141 |
| VASP | r2scan+rvv10 | 500 | Ni6N2 | 9.503 | 40 | −92.00866 |  | 0.0079 |
| VASP | r2scan+rvv10 | 600 | Ni6N2 | 9.503 | 72 | −92.22037 | 0.060 | 0.0053 |
